# More states and competing phases in DFT: Cs8Na8LiGaCuAgCl20

DFT here is VASP in r²SCAN+rVV10.

CsGaCl4, as DFT relaxed it:
Pnma; a 11.594, b 7.001, c 9.300, α 90.0, β 90.0, γ 90.0
Cs 4c 0.320 0.750 0.666
Ga 4c 0.930 0.750 0.307
Cl 4c 0.218 0.250 0.547
Cl 4c 0.404 0.250 0.916
Cl 8d 0.416 0.500 0.333
Cs has 10 Cl at 3.49–3.86 Å; Ga has 4 Cl at 2.17–2.19 Å.

The relaxation of CsGaCl4 on the coarser k-mesh, printed by the script:
step   energy/eV  volume/Å³  force/(eV/Å)  pressure/GPa  cycles
   1  -284.43682    796.795         0.022        -0.528      14
   2  -284.48496    780.965        0.0223          -0.3      10
   3  -284.51637    754.845        0.0361         0.081      13

VASP's OSZICAR for CsGaCl4, on the final 4×3×2 k-mesh:
       N       E                     dE             d eps       ncg     rms          rms(c)
DAV:   1    -0.284602714583E+03   -0.28460E+03   -0.57695E+00  4072   0.152E+01    0.604E+00
DAV:   2    -0.284542621224E+03    0.60093E-01   -0.51871E-01  4928   0.889E+00    0.426E+00
DAV:   3    -0.284555179309E+03   -0.12558E-01   -0.12614E-01  5480   0.250E+00    0.236E+00
DAV:   4    -0.284553053912E+03    0.21254E-02   -0.24967E-02  5816   0.159E+00    0.123E+00
DAV:   5    -0.284552899857E+03    0.15405E-03   -0.49824E-03  5336   0.263E-01    0.632E-01
DAV:   6    -0.284551774070E+03    0.11258E-02   -0.12782E-03  5768   0.225E-01    0.234E-01
DAV:   7    -0.284552219967E+03   -0.44590E-03   -0.25226E-04  5440   0.120E-01    0.179E-01
DAV:   8    -0.284551794375E+03    0.42559E-03   -0.73302E-05  4920   0.355E-02    0.161E-01
DAV:   9    -0.284552180191E+03   -0.38582E-03   -0.11094E-05  3032   0.320E-02    0.153E-01
DAV:  10    -0.284552124876E+03    0.55314E-04   -0.37561E-06  2880   0.118E-02    0.108E-01
DAV:  11    -0.284552066560E+03    0.58317E-04   -0.24969E-06  2880   0.175E-02    0.601E-02
DAV:  12    -0.284552027850E+03    0.38710E-04   -0.10695E-06  2880   0.109E-02    0.288E-02
DAV:  13    -0.284551997961E+03    0.29889E-04   -0.12219E-06  2776   0.406E-03    0.524E-03
DAV:  14    -0.284551996713E+03    0.12473E-05   -0.57070E-07  2608   0.404E-03
   1 F= -.28455200E+03 E0= -.28455200E+03  d E =-.113476E-15

GaCu5, as DFT relaxed it:
P-62m; a 4.406, b 4.406, c 4.185, α 90.0, β 90.0, γ 120.0
Ga 1b 0.000 0.000 0.500
Cu 3f 0.665 0.000 0.000
Cu 2d 0.667 0.333 0.500
Ga has 12 neighbours at 2.54–2.56 Å; Cu has 12 neighbours at 2.54–2.56 Å.

The relaxation of GaCu5 on the coarser k-mesh, printed by the script:
step  energy/eV  volume/Å³  force/(eV/Å)  pressure/GPa  cycles
   1  -64.20687     71.645         0.019        -2.972      19
   2  -64.22171     70.193        0.0035         0.219      12
   3  -64.22157     70.278        0.0007         0.296      11
   4  -64.22084     70.471        0.0025        -0.485      12
   5  -64.22148     70.351        0.0007        -0.165      13

VASP's OSZICAR for GaCu5, on the final 8×9×9 k-mesh:
       N       E                     dE             d eps       ncg     rms          rms(c)
DAV:   1    -0.650239190420E+02   -0.65024E+02   -0.49373E+00  7952   0.370E+01    0.108E+01
DAV:   2    -0.644960439124E+02    0.52788E+00   -0.55921E+00  6848   0.529E+01    0.663E+00
DAV:   3    -0.642236419473E+02    0.27240E+00   -0.15088E+00  7680   0.352E+01    0.333E+00
DAV:   4    -0.641934898329E+02    0.30152E-01   -0.21721E-01  7568   0.997E+00    0.248E+00
DAV:   5    -0.641974511564E+02   -0.39613E-02   -0.35014E-02  6368   0.190E+00    0.249E+00
DAV:   6    -0.642061883718E+02   -0.87372E-02   -0.78025E-03  8176   0.265E+00    0.296E+00
DAV:   7    -0.641987918598E+02    0.73965E-02   -0.11064E-01  6608   0.606E+00    0.786E+00
DAV:   8    -0.642394870316E+02   -0.40695E-01   -0.32032E-01  7200   0.660E+00    0.222E+01
DAV:   9    -0.641927250144E+02    0.46762E-01   -0.98830E-01  6960   0.130E+01    0.803E+00
DAV:  10    -0.641953034702E+02   -0.25785E-02   -0.87483E-02  6736   0.433E+00    0.171E+00
DAV:  11    -0.641951476876E+02    0.15578E-03   -0.61289E-03  7584   0.103E+00    0.139E+00
DAV:  12    -0.641950070555E+02    0.14063E-03   -0.30022E-04  7088   0.198E-01    0.121E+00
DAV:  13    -0.641949075630E+02    0.99493E-04   -0.99357E-04  7200   0.375E-01    0.280E-01
DAV:  14    -0.641949084137E+02   -0.85069E-06   -0.62344E-05  7504   0.672E-02    0.178E-01
DAV:  15    -0.641949065743E+02    0.18394E-05   -0.23315E-05  7600   0.540E-02    0.393E-02
DAV:  16    -0.641949085317E+02   -0.19575E-05   -0.13073E-06  3920   0.114E-02    0.131E-02
DAV:  17    -0.641949086222E+02   -0.90482E-07   -0.38229E-07  3392   0.537E-03
   1 F= -.64194909E+02 E0= -.64189615E+02  d E =-.105867E-01

GaCu18, as DFT relaxed it:
R-3; a 11.019, b 11.019, c 6.199, α 90.0, β 90.0, γ 120.0
Ga 3a 0.000 0.000 0.000
Cu 18f 0.369 0.948 0.999
Cu 18f 0.543 0.351 0.669
Cu 18f 0.439 0.508 0.667
Ga has 12 neighbours at 2.54 Å; Cu has 12 neighbours at 2.51–2.55 Å.

The relaxation of GaCu18 on the coarser k-mesh, printed by the script:
step   energy/eV  volume/Å³  force/(eV/Å)  pressure/GPa  cycles
   1  -201.23682    220.944        0.0483        -2.801      21
   2  -201.27461    217.095        0.0028         0.166      13
   3  -201.27455    217.306        0.0006        -0.073      14

VASP's OSZICAR for GaCu18, on the final 7×6×6 k-mesh:
       N       E                     dE             d eps       ncg     rms          rms(c)
DAV:   1     0.275660290206E+04    0.27566E+04   -0.11978E+05 30240   0.245E+03
DAV:   2     0.246162398289E+02   -0.27320E+04   -0.26410E+04 30384   0.677E+02
DAV:   3    -0.249968707870E+03   -0.27458E+03   -0.24393E+03 31870   0.269E+02
DAV:   4    -0.273852894924E+03   -0.23884E+02   -0.23150E+02 53708   0.855E+01
DAV:   5    -0.274581652954E+03   -0.72876E+00   -0.72582E+00 58280   0.134E+01
DAV:   6    -0.274617859341E+03   -0.36206E-01   -0.36111E-01 54768   0.236E+00    0.416E+01
DAV:   7    -0.203228033448E+03    0.71390E+02   -0.43241E+01 33752   0.561E+01    0.236E+01
DAV:   8    -0.202360274605E+03    0.86776E+00   -0.73335E+00 49184   0.129E+01    0.203E+01
DAV:   9    -0.202521994301E+03   -0.16172E+00   -0.16919E-01 43184   0.263E+00    0.205E+01
DAV:  10    -0.202180161872E+03    0.34183E+00   -0.14115E-01 35888   0.314E+00    0.226E+01
DAV:  11    -0.201267814674E+03    0.91235E+00   -0.34185E+00 33160   0.134E+01    0.367E+00
DAV:  12    -0.202031937113E+03   -0.76412E+00   -0.54167E+00 36788   0.161E+01    0.750E+00
DAV:  13    -0.202706578645E+03   -0.67464E+00   -0.15044E+00 46124   0.462E+00    0.120E+01
DAV:  14    -0.202380088048E+03    0.32649E+00   -0.87801E-02 37298   0.260E+00    0.114E+01
DAV:  15    -0.203032415685E+03   -0.65233E+00   -0.23309E-01 35018   0.428E+00    0.123E+01
DAV:  16    -0.204633887893E+03   -0.16015E+01   -0.11872E+00 34502   0.854E+00    0.154E+01
DAV:  17    -0.201113882012E+03    0.35200E+01   -0.11988E+01 31784   0.299E+01    0.153E+00
DAV:  18    -0.201298964560E+03   -0.18508E+00   -0.10476E+00 43310   0.432E+00    0.118E+00
DAV:  19    -0.201309231762E+03   -0.10267E-01   -0.47461E-02 36156   0.173E+00    0.146E+00
DAV:  20    -0.201303515022E+03    0.57167E-02   -0.91438E-03 34710   0.919E-01    0.101E+00
DAV:  21    -0.201302092544E+03    0.14225E-02   -0.45124E-02 33292   0.168E+00    0.409E-01
DAV:  22    -0.201303387935E+03   -0.12954E-02   -0.56728E-03 45836   0.332E-01    0.546E-01
DAV:  23    -0.201302137335E+03    0.12506E-02   -0.44606E-04 34640   0.173E-01    0.478E-01
DAV:  24    -0.201300306168E+03    0.18312E-02   -0.35793E-03 33294   0.492E-01    0.372E-01
DAV:  25    -0.201300371503E+03   -0.65335E-04   -0.11029E-03 45744   0.155E-01    0.230E-01
DAV:  26    -0.201300416377E+03   -0.44875E-04   -0.10530E-05 23768   0.242E-02    0.241E-01
DAV:  27    -0.201300799659E+03   -0.38328E-03   -0.44140E-04 32816   0.176E-01    0.224E-01
DAV:  28    -0.201300302433E+03    0.49723E-03   -0.15716E-03 32792   0.353E-01    0.111E-01
DAV:  29    -0.201300331383E+03   -0.28949E-04   -0.16010E-04 44808   0.567E-02    0.847E-02
DAV:  30    -0.201300342848E+03   -0.11465E-04   -0.75572E-06 19032   0.240E-02    0.619E-02
DAV:  31    -0.201300314053E+03    0.28795E-04   -0.10790E-05 18576   0.346E-02    0.394E-02
DAV:  32    -0.201300292035E+03    0.22018E-04   -0.61669E-05 31696   0.586E-02    0.615E-02
DAV:  33    -0.201300293900E+03   -0.18651E-05   -0.52863E-06 18136   0.220E-02
   1 F= -.20130029E+03 E0= -.20128756E+03  d E =-.254624E-01

CsLiCl2, as DFT relaxed it:
C2/c; a 7.162, b 13.419, c 9.692, α 90.0, β 97.4, γ 90.0
Cs 8f 0.721 0.098 0.936
Li 8f 0.759 0.303 0.633
Cl 4e 0.500 0.103 0.250
Cl 8f 0.800 0.133 0.592
Cl 4e 0.500 0.317 0.750
Cs has 8 Cl at 3.46–3.73 Å; Li has 4 Cl at 2.30–2.35 Å.

The relaxation of CsLiCl2 on the coarser k-mesh, printed by the script:
step   energy/eV  volume/Å³  force/(eV/Å)  pressure/GPa  cycles
   1  -202.65648     479.54        0.0401         -0.53       9
   2  -202.68116    470.011        0.0402        -0.221      10
   3  -202.69028    461.864        0.0156         0.048      14

VASP's OSZICAR for CsLiCl2, on the final 4×4×3 k-mesh:
       N       E                     dE             d eps       ncg     rms          rms(c)
DAV:   1    -0.202692021917E+03   -0.20269E+03   -0.28902E+00  2704   0.790E+00    0.396E+00
DAV:   2    -0.202690447627E+03    0.15743E-02   -0.84555E-02  3936   0.182E+00    0.238E+00
DAV:   3    -0.202690179864E+03    0.26776E-03   -0.32882E-02  3304   0.608E-01    0.415E-01
DAV:   4    -0.202690603179E+03   -0.42332E-03   -0.36917E-03  3480   0.257E-01    0.280E-01
DAV:   5    -0.202690544976E+03    0.58203E-04   -0.41439E-04  3232   0.749E-02    0.129E-01
DAV:   6    -0.202690490180E+03    0.54796E-04   -0.14054E-04  3552   0.376E-02    0.324E-02
DAV:   7    -0.202690496472E+03   -0.62925E-05   -0.17661E-05  2728   0.143E-02    0.134E-02
DAV:   8    -0.202690495123E+03    0.13491E-05   -0.23633E-06  1904   0.753E-03
   1 F= -.20269050E+03 E0= -.20269050E+03  d E =-.109302E-40

GaCu7, as DFT relaxed it:
Fm-3m; a 7.193, b 7.193, c 7.193, α 90.0, β 90.0, γ 90.0
Ga 4a 0.000 0.000 0.000
Cu 24d 0.000 0.250 0.750
Cu 4b 0.500 0.000 0.000
Ga has 12 neighbours at 2.54 Å; Cu has 12 neighbours at 2.54 Å.

The relaxation of GaCu7 on the coarser k-mesh, printed by the script:
step  energy/eV  volume/Å³  force/(eV/Å)  pressure/GPa  cycles
   1  -85.35617     94.721             0        -2.763      26
   2  -85.37075     93.022             0         -0.02      11

VASP's OSZICAR for GaCu7, on the final 8×8×8 k-mesh:
       N       E                     dE             d eps       ncg     rms          rms(c)
DAV:   1    -0.860082632693E+02   -0.86008E+02   -0.50250E+00  4328   0.343E+01    0.104E+01
DAV:   2    -0.856407165737E+02    0.36755E+00   -0.69827E+00  3832   0.514E+01    0.728E+00
DAV:   3    -0.852499582952E+02    0.39076E+00   -0.13640E+00  3880   0.327E+01    0.197E+00
DAV:   4    -0.852598822565E+02   -0.99240E-02   -0.25222E-01  4768   0.689E+00    0.220E+00
DAV:   5    -0.852659618679E+02   -0.60796E-02   -0.55193E-02  4344   0.195E+00    0.291E+00
DAV:   6    -0.852668203082E+02   -0.85844E-03   -0.10997E-02  4552   0.154E+00    0.224E+00
DAV:   7    -0.852681936499E+02   -0.13733E-02   -0.44853E-03  4484   0.789E-01    0.150E+00
DAV:   8    -0.852672533472E+02    0.94030E-03   -0.34484E-03  4084   0.977E-01    0.161E+00
DAV:   9    -0.852672164486E+02    0.36899E-04   -0.24265E-04  5124   0.991E-02    0.147E+00
DAV:  10    -0.852672063874E+02    0.10061E-04   -0.46110E-05  4112   0.153E-01    0.133E+00
DAV:  11    -0.852668929549E+02    0.31343E-03   -0.74010E-05  4100   0.131E-01    0.693E-01
DAV:  12    -0.852667521109E+02    0.14084E-03   -0.45337E-05  4272   0.798E-02    0.328E-01
DAV:  13    -0.852667330048E+02    0.19106E-04   -0.71311E-06  3696   0.298E-02    0.280E-01
DAV:  14    -0.852666888804E+02    0.44124E-04   -0.20905E-05  4000   0.716E-02    0.118E-01
DAV:  15    -0.852666695846E+02    0.19296E-04   -0.75014E-06  3780   0.187E-02    0.183E-02
DAV:  16    -0.852666701088E+02   -0.52417E-06   -0.86923E-07  2512   0.126E-02
   1 F= -.85266670E+02 E0= -.85260469E+02  d E =-.124029E-01

Cs3Li2Cl5, as DFT relaxed it:
Imm2; a 4.145, b 23.747, c 5.786, α 90.0, β 90.0, γ 90.0
Cs 4d 0.500 0.376 0.237
Cs 2a 0.000 0.000 0.239
Li 4d 0.500 0.216 0.220
Cl 4d 0.000 0.257 0.328
Cl 4d 0.500 0.119 0.244
Cl 2b 0.500 0.000 0.740
Cs has 8 or 9 Cl at 3.50–3.95 Å; Li has 4 Cl at 2.30–2.38 Å.

The relaxation of Cs3Li2Cl5 on the coarser k-mesh, printed by the script:
step   energy/eV  volume/Å³  force/(eV/Å)  pressure/GPa  cycles
   1  -137.98451    294.675        0.0272        -0.662      13
   2  -138.00278     288.82        0.0252        -0.272      10
   3   -138.0089    284.503        0.0104         0.051      10
   4  -138.00924    284.749        0.0021         0.023      13

VASP's OSZICAR for Cs3Li2Cl5, on the final 6×4×2 k-mesh:
       N       E                     dE             d eps       ncg     rms          rms(c)
DAV:   1    -0.138015856361E+03   -0.13802E+03   -0.18782E+00  3232   0.757E+00    0.311E+00
DAV:   2    -0.138013977417E+03    0.18789E-02   -0.10395E-01  3592   0.176E+00    0.198E+00
DAV:   3    -0.138009777507E+03    0.41999E-02   -0.31234E-02  3312   0.997E-01    0.299E-01
DAV:   4    -0.138010319407E+03   -0.54190E-03   -0.10353E-02  3488   0.419E-01    0.292E-01
DAV:   5    -0.138010055883E+03    0.26352E-03   -0.49209E-04  4216   0.118E-01    0.215E-01
DAV:   6    -0.138009754935E+03    0.30095E-03   -0.72296E-04  3552   0.114E-01    0.384E-02
DAV:   7    -0.138009723987E+03    0.30948E-04   -0.12563E-04  3824   0.594E-02    0.279E-02
DAV:   8    -0.138009695028E+03    0.28959E-04   -0.51699E-05  3672   0.382E-02    0.177E-02
DAV:   9    -0.138009675038E+03    0.19990E-04   -0.24865E-05  3864   0.284E-02    0.814E-03
DAV:  10    -0.138009668216E+03    0.68221E-05   -0.10203E-05  3336   0.153E-02    0.579E-03
DAV:  11    -0.138009664694E+03    0.35222E-05   -0.15396E-06  2536   0.857E-03    0.211E-03
DAV:  12    -0.138009664116E+03    0.57795E-06   -0.62854E-07  2040   0.530E-03
   1 F= -.13800966E+03 E0= -.13800966E+03  d E =-.928356E-40

GaCu4, as DFT relaxed it:
Pnma; a 4.474, b 4.178, c 12.667, α 90.0, β 90.0, γ 90.0
Ga 4c 0.331 0.250 0.399
Cu 4c 0.339 0.250 0.000
Cu 4c 0.330 0.250 0.199
Cu 4c 0.339 0.250 0.601
Cu 4c 0.343 0.250 0.800
Ga has 12 neighbours at 2.53–2.61 Å; Cu has 12 neighbours at 2.52–2.61 Å.

The relaxation of GaCu4 on the coarser k-mesh, printed by the script:
step   energy/eV  volume/Å³  force/(eV/Å)  pressure/GPa  cycles
   1  -214.41788    240.106        0.0734        -2.387      39
   2  -214.45833    236.162        0.0114         0.087      15
   3  -214.45859    236.235        0.0081         0.267      23
   4  -214.45727      236.9        0.0136        -0.236      19
   5  -214.45821    236.588        0.0006         0.347      17
   6    -214.458    236.769        0.0015        -0.003      14

VASP's OSZICAR for GaCu4, on the final 8×8×3 k-mesh:
       N       E                     dE             d eps       ncg     rms          rms(c)
DAV:   1    -0.215572596139E+03   -0.21557E+03   -0.99229E+00 16600   0.250E+01    0.138E+01
DAV:   2    -0.214832664773E+03    0.73993E+00   -0.99373E+00 14672   0.386E+01    0.820E+00
DAV:   3    -0.214570619599E+03    0.26205E+00   -0.24136E+00 14552   0.280E+01    0.379E+00
DAV:   4    -0.214516970958E+03    0.53649E-01   -0.35865E-01 18232   0.111E+01    0.287E+00
DAV:   5    -0.214534109915E+03   -0.17139E-01   -0.17379E-01 22312   0.199E+00    0.362E+00
DAV:   6    -0.214538086734E+03   -0.39768E-02   -0.47349E-02 18728   0.164E+00    0.706E+00
DAV:   7    -0.214539253012E+03   -0.11663E-02   -0.76977E-02 19360   0.248E+00    0.310E+00
DAV:   8    -0.214540763799E+03   -0.15108E-02   -0.27084E-02 24336   0.904E-01    0.257E+00
DAV:   9    -0.214541457060E+03   -0.69326E-03   -0.46545E-03 23392   0.496E-01    0.443E+00
DAV:  10    -0.214541227437E+03    0.22962E-03   -0.28082E-03 21176   0.510E-01    0.271E+00
DAV:  11    -0.214539563114E+03    0.16643E-02   -0.97661E-04 18504   0.350E-01    0.657E-01
DAV:  12    -0.214539660639E+03   -0.97525E-04   -0.54892E-04 24816   0.102E-01    0.713E-01
DAV:  13    -0.214539531504E+03    0.12913E-03   -0.14681E-04 16816   0.184E-01    0.481E-01
DAV:  14    -0.214539513521E+03    0.17983E-04   -0.62579E-05 16912   0.812E-02    0.470E-01
DAV:  15    -0.214539347804E+03    0.16572E-03   -0.60781E-05 17720   0.499E-02    0.140E-01
DAV:  16    -0.214539316087E+03    0.31717E-04   -0.25247E-05 15004   0.296E-02    0.802E-02
DAV:  17    -0.214539280509E+03    0.35577E-04   -0.57627E-06 11096   0.190E-02    0.141E-02
DAV:  18    -0.214539291344E+03   -0.10834E-04   -0.28555E-06 10388   0.106E-02    0.205E-02
DAV:  19    -0.214539279465E+03    0.11878E-04   -0.19815E-06 10060   0.691E-03    0.124E-02
DAV:  20    -0.214539283368E+03   -0.39027E-05   -0.14522E-06  9904   0.566E-03
   1 F= -.21453928E+03 E0= -.21452408E+03  d E =-.304143E-01
